# A search for the whole electrode reaction for S1: Nb5Ag3Cl28

Its self-consistent runs, the preliminary ones and those for corrections included. Energies and band edges depend on the cutoff and k-points, and different programs and functionals share no zero
| Program | Functional | Cutoff (eV) | Cell | Å³/atom | k-points | Energy (eV) | Pressure (GPa) | Largest force (eV/Å) |
| --- | --- | --- | --- | --- | --- | --- | --- | --- |
| VASP | r2scan+rvv10 (spin) | 500 | Ag1Cl1 | 21.444 | 10 | −25.80402 |  | 0.0000 |
| VASP | r2scan+rvv10 | 600 | Ag1Cl1 | 20.829 | 8 | −25.82017 | 0.029 | 0.0000 |
| VASP | r2scan+rvv10 | 600 | Ag1Cl1 | 20.829 | 29 | −25.83056 | 0.046 | 0.0000 |
| VASP | r2scan+rvv10 (spin) | 500 | Nb6Cl30 | 30.411 | 3 | −383.22702 |  | 0.1323 |
| VASP | r2scan+rvv10 | 600 | Nb6Cl30 | 25.971 | 3 | −384.01108 | −0.011 | 0.0137 |
| VASP | r2scan+rvv10 | 600 | Nb6Cl30 | 25.932 | 3 | −384.01145 | 0.004 | 0.0036 |
| VASP | r2scan+rvv10 | 600 | Nb6Cl30 | 25.932 | 11 | −384.01186 | 0.095 | 0.0039 |
| VASP | r2scan+rvv10 (spin) | 500 | Li1Cl1 | 16.998 | 10 | −14.03082 |  | 0.0000 |
| VASP | r2scan+rvv10 | 600 | Li1Cl1 | 16.451 | 10 | −14.03993 | −0.006 | 0.0000 |
| VASP | r2scan+rvv10 | 600 | Li1Cl1 | 16.451 | 35 | −14.04104 | 0.012 | 0.0000 |
| VASP | r2scan+rvv10 (spin) | 500 | Ag4 | 17.437 | 16 | −75.00154 |  | 0.0000 |
| VASP | r2scan+rvv10 | 600 | Ag4 | 17.011 | 20 | −75.00322 | 0.082 | 0.0000 |
| VASP | r2scan+rvv10 (spin) | 500 | Ag4 | 17.011 | 48 | −74.95907 |  | 0.0000 |
| VASP | r2scan+rvv10 | 500 | Ag4 | 17.011 | 48 | −74.95907 |  | 0.0000 |
| VASP | r2scan+rvv10 | 600 | Ag4 | 17.011 | 148 | −75.04349 | −0.051 | 0.0000 |
| VASP | r2scan+rvv10 (spin) | 500 | Nb1 | 18.258 | 20 | −25.89155 |  | 0.0000 |
| VASP | r2scan+rvv10 (spin) | 600 | Nb1 | 17.952 | 47 | −25.90174 | −0.086 | 0.0000 |
| VASP | r2scan+rvv10 (spin) | 600 | Nb1 | 17.952 | 47 | −25.90174 | −0.083 | 0.0000 |
| VASP | r2scan+rvv10 (spin) | 500 | Nb1 | 17.952 | 84 | −25.91662 |  | 0.0000 |
| VASP | r2scan+rvv10 | 500 | Nb1 | 17.952 | 84 | −25.91662 |  | 0.0000 |
| VASP | r2scan+rvv10 | 600 | Nb1 | 17.952 | 220 | −25.92789 | −0.417 | 0.0000 |
